# Phonons of S24 in DFT: TiMn2Se4O2

Calculated with VASP (r²SCAN+rVV10) and phonopy.

## The displacements

| Run | Atom | Displacement (Å) | Energy above the undisplaced cell (meV) | Restoring force over displacement (eV/Å²) | Electronic steps |
| --- | --- | --- | --- | --- | --- |
| 1 | O 1 | 0.0200 −0.0000 0.0003 | 4.24 | 21.223 | 24 |
| 2 | O 1 | 0.0092 0.0177 −0.0001 | 2.29 | 10.638 | 24 |
| 3 | O 1 | 0.0015 0.0026 0.0198 | 1.71 | 7.434 | 23 |
| 4 | O 3 | 0.0200 −0.0000 0.0003 | 0.71 | 3.378 | 24 |
| 5 | O 3 | 0.0092 0.0177 −0.0001 | 3.04 | 18.414 | 24 |
| 6 | O 3 | 0.0015 0.0026 0.0198 | 2.36 | 12.249 | 23 |
| 7 | O 5 | 0.0200 −0.0000 0.0003 | 4.43 | 21.972 | 23 |
| 8 | O 5 | 0.0092 0.0177 −0.0001 | 2.55 | 11.903 | 24 |
| 9 | O 5 | 0.0015 0.0026 0.0198 | 1.50 | 7.614 | 24 |
| 10 | O 7 | 0.0200 −0.0000 0.0003 | 1.70 | 9.151 | 23 |
| 11 | O 7 | 0.0092 0.0177 −0.0001 | 2.60 | 13.770 | 23 |
| 12 | O 7 | 0.0015 0.0026 0.0198 | 2.56 | 10.499 | 23 |
| 13 | Ti 9 | 0.0200 −0.0000 0.0003 | 4.24 | 21.279 | 23 |
| 14 | Ti 9 | 0.0092 0.0177 −0.0001 | 4.04 | 22.030 | 24 |
| 15 | Ti 9 | 0.0015 0.0026 0.0198 | 2.53 | 15.565 | 24 |
| 16 | Ti 11 | 0.0200 −0.0000 0.0003 | 4.00 | 20.237 | 23 |
| 17 | Ti 11 | 0.0092 0.0177 −0.0001 | 6.02 | 29.907 | 23 |
| 18 | Ti 11 | 0.0015 0.0026 0.0198 | 2.37 | 14.711 | 23 |
| 19 | Mn 13 | 0.0200 −0.0000 0.0003 | 1.48 | 6.555 | 23 |
| 20 | Mn 13 | 0.0092 0.0177 −0.0001 | 1.24 | 5.330 | 23 |
| 21 | Mn 13 | 0.0015 0.0026 0.0198 | 0.57 | 5.392 | 23 |
| 22 | Mn 15 | 0.0200 −0.0000 0.0003 | 1.56 | 8.016 | 24 |
| 23 | Mn 15 | 0.0092 0.0177 −0.0001 | 1.49 | 7.308 | 24 |
| 24 | Mn 15 | 0.0015 0.0026 0.0198 | 1.35 | 6.862 | 23 |
| 25 | Mn 17 | 0.0200 −0.0000 0.0003 | 1.51 | 7.623 | 23 |
| 26 | Mn 17 | 0.0092 0.0177 −0.0001 | 1.63 | 8.034 | 23 |
| 27 | Mn 17 | 0.0015 0.0026 0.0198 | 0.79 | 6.103 | 23 |
| 28 | Mn 19 | 0.0200 −0.0000 0.0003 | 1.90 | 9.653 | 23 |
| 29 | Mn 19 | 0.0092 0.0177 −0.0001 | 1.90 | 8.565 | 23 |
| 30 | Mn 19 | 0.0015 0.0026 0.0198 | 1.26 | 3.003 | 23 |
| 31 | Se 21 | 0.0200 −0.0000 0.0003 | 0.21 | 1.161 | 23 |
| 32 | Se 21 | 0.0092 0.0177 −0.0001 | 1.25 | 6.192 | 24 |
| 33 | Se 21 | 0.0015 0.0026 0.0198 | 2.79 | 12.946 | 24 |
| 34 | Se 23 | 0.0200 −0.0000 0.0003 | 1.22 | 4.406 | 23 |
| 35 | Se 23 | 0.0092 0.0177 −0.0001 | 1.43 | 5.311 | 24 |
| 36 | Se 23 | 0.0015 0.0026 0.0198 | 1.85 | 11.220 | 23 |
| 37 | Se 25 | 0.0200 −0.0000 0.0003 | 1.29 | 5.993 | 24 |
| 38 | Se 25 | 0.0092 0.0177 −0.0001 | 2.49 | 7.013 | 23 |
| 39 | Se 25 | 0.0015 0.0026 0.0198 | 0.25 | 3.928 | 23 |
| 40 | Se 27 | 0.0200 −0.0000 0.0003 | 0.79 | 4.295 | 23 |
| 41 | Se 27 | 0.0092 0.0177 −0.0001 | 1.72 | 6.136 | 23 |
| 42 | Se 27 | 0.0015 0.0026 0.0198 | 1.78 | 7.020 | 23 |
| 43 | Se 29 | 0.0200 −0.0000 0.0003 | 0.95 | 3.776 | 24 |
| 44 | Se 29 | 0.0092 0.0177 −0.0001 | 0.82 | 5.954 | 24 |
| 45 | Se 29 | 0.0015 0.0026 0.0198 | 2.75 | 12.780 | 23 |
| 46 | Se 31 | 0.0200 −0.0000 0.0003 | −0.24 | 1.893 | 24 |
| 47 | Se 31 | 0.0092 0.0177 −0.0001 | 0.71 | 5.524 | 24 |
| 48 | Se 31 | 0.0015 0.0026 0.0198 | 2.47 | 11.417 | 24 |
| 49 | Se 33 | 0.0200 −0.0000 0.0003 | 1.08 | 4.921 | 24 |
| 50 | Se 33 | 0.0092 0.0177 −0.0001 | 0.67 | 5.327 | 24 |
| 51 | Se 33 | 0.0015 0.0026 0.0198 | 1.95 | 7.474 | 24 |
| 52 | Se 35 | 0.0200 −0.0000 0.0003 | 0.94 | 4.740 | 24 |
| 53 | Se 35 | 0.0092 0.0177 −0.0001 | 0.99 | 6.749 | 24 |
| 54 | Se 35 | 0.0015 0.0026 0.0198 | 2.25 | 8.749 | 24 |
| 55 | O 1 | −0.0200 0.0000 −0.0003 | 4.24 | 21.185 | 23 |
| 56 | O 1 | −0.0092 −0.0177 0.0001 | 1.98 | 10.714 | 23 |
| 57 | O 1 | −0.0015 −0.0026 −0.0198 | 1.28 | 7.539 | 23 |
| 58 | O 3 | −0.0200 0.0000 −0.0003 | 0.64 | 3.389 | 24 |
| 59 | O 3 | −0.0092 −0.0177 0.0001 | 4.12 | 17.378 | 23 |
| 60 | O 3 | −0.0015 −0.0026 −0.0198 | 2.50 | 11.888 | 24 |
| 61 | O 5 | −0.0200 0.0000 −0.0003 | 4.36 | 21.962 | 24 |
| 62 | O 5 | −0.0092 −0.0177 0.0001 | 2.22 | 11.896 | 23 |
| 63 | O 5 | −0.0015 −0.0026 −0.0198 | 1.59 | 7.807 | 23 |
| 64 | O 7 | −0.0200 0.0000 −0.0003 | 1.97 | 9.158 | 24 |
| 65 | O 7 | −0.0092 −0.0177 0.0001 | 2.98 | 14.114 | 24 |
| 66 | O 7 | −0.0015 −0.0026 −0.0198 | 1.64 | 10.275 | 24 |
| 67 | Ti 9 | −0.0200 0.0000 −0.0003 | 4.26 | 21.269 | 23 |
| 68 | Ti 9 | −0.0092 −0.0177 0.0001 | 4.71 | 21.733 | 23 |
| 69 | Ti 9 | −0.0015 −0.0026 −0.0198 | 3.70 | 15.652 | 23 |
| 70 | Ti 11 | −0.0200 0.0000 −0.0003 | 4.09 | 20.254 | 23 |
| 71 | Ti 11 | −0.0092 −0.0177 0.0001 | 6.13 | 30.798 | 24 |
| 72 | Ti 11 | −0.0015 −0.0026 −0.0198 | 3.53 | 14.835 | 23 |
| 73 | Mn 13 | −0.0200 0.0000 −0.0003 | 1.23 | 6.915 | 23 |
| 74 | Mn 13 | −0.0092 −0.0177 0.0001 | 1.02 | 5.631 | 24 |
| 75 | Mn 13 | −0.0015 −0.0026 −0.0198 | 1.68 | 5.583 | 23 |
| 76 | Mn 15 | −0.0200 0.0000 −0.0003 | 1.75 | 8.206 | 23 |
| 77 | Mn 15 | −0.0092 −0.0177 0.0001 | 1.46 | 7.285 | 23 |
| 78 | Mn 15 | −0.0015 −0.0026 −0.0198 | 1.56 | 7.055 | 23 |
| 79 | Mn 17 | −0.0200 0.0000 −0.0003 | 1.53 | 7.544 | 23 |
| 80 | Mn 17 | −0.0092 −0.0177 0.0001 | 1.57 | 7.906 | 24 |
| 81 | Mn 17 | −0.0015 −0.0026 −0.0198 | 1.90 | 7.265 | 24 |
| 82 | Mn 19 | −0.0200 0.0000 −0.0003 | 2.00 | 9.628 | 24 |
| 83 | Mn 19 | −0.0092 −0.0177 0.0001 | 1.50 | 8.351 | 24 |
| 84 | Mn 19 | −0.0015 −0.0026 −0.0198 | −0.14 | 2.286 | 23 |
| 85 | Se 21 | −0.0200 0.0000 −0.0003 | 0.19 | 1.121 | 24 |
| 86 | Se 21 | −0.0092 −0.0177 0.0001 | 1.13 | 5.768 | 24 |
| 87 | Se 21 | −0.0015 −0.0026 −0.0198 | 2.58 | 14.108 | 23 |
| 88 | Se 23 | −0.0200 0.0000 −0.0003 | 0.51 | 4.426 | 24 |
| 89 | Se 23 | −0.0092 −0.0177 0.0001 | 0.74 | 5.552 | 24 |
| 90 | Se 23 | −0.0015 −0.0026 −0.0198 | 2.41 | 10.268 | 23 |
| 91 | Se 25 | −0.0200 0.0000 −0.0003 | 1.08 | 5.996 | 24 |
| 92 | Se 25 | −0.0092 −0.0177 0.0001 | 0.39 | 7.372 | 24 |
| 93 | Se 25 | −0.0015 −0.0026 −0.0198 | 1.29 | 3.756 | 24 |
| 94 | Se 27 | −0.0200 0.0000 −0.0003 | 0.88 | 4.287 | 24 |
| 95 | Se 27 | −0.0092 −0.0177 0.0001 | 0.68 | 5.880 | 24 |
| 96 | Se 27 | −0.0015 −0.0026 −0.0198 | 1.10 | 7.354 | 23 |
| 97 | Se 29 | −0.0200 0.0000 −0.0003 | 0.52 | 3.815 | 24 |
| 98 | Se 29 | −0.0092 −0.0177 0.0001 | 1.50 | 5.774 | 23 |
| 99 | Se 29 | −0.0015 −0.0026 −0.0198 | 2.09 | 11.656 | 24 |
| 100 | Se 31 | −0.0200 0.0000 −0.0003 | 0.94 | 1.778 | 23 |
| 101 | Se 31 | −0.0092 −0.0177 0.0001 | 1.57 | 5.935 | 23 |
| 102 | Se 31 | −0.0015 −0.0026 −0.0198 | 2.25 | 12.415 | 23 |
| 103 | Se 33 | −0.0200 0.0000 −0.0003 | 0.84 | 4.920 | 23 |
| 104 | Se 33 | −0.0092 −0.0177 0.0001 | 1.51 | 5.612 | 23 |
| 105 | Se 33 | −0.0015 −0.0026 −0.0198 | 0.98 | 7.165 | 24 |
| 106 | Se 35 | −0.0200 0.0000 −0.0003 | 0.93 | 4.724 | 24 |
| 107 | Se 35 | −0.0092 −0.0177 0.0001 | 1.67 | 6.530 | 23 |
| 108 | Se 35 | −0.0015 −0.0026 −0.0198 | 1.17 | 8.330 | 24 |

## The run that the report quotes

```
DAV:  18    -0.511967217103E+03   -0.67064E-04   -0.84417E-04 32264   0.206E-01    0.385E-02
DAV:  19    -0.511967221931E+03   -0.48285E-05   -0.25331E-04 32464   0.120E-01    0.174E-02
DAV:  20    -0.511967242150E+03   -0.20218E-04   -0.87269E-05 29464   0.608E-02    0.114E-02
DAV:  21    -0.511967245088E+03   -0.29381E-05   -0.23256E-05 20248   0.343E-02    0.572E-03
DAV:  22    -0.511967250861E+03   -0.57731E-05   -0.10841E-05 18856   0.217E-02    0.258E-03
DAV:  23    -0.511967251951E+03   -0.10905E-05   -0.37971E-06 15864   0.178E-02    0.150E-03
DAV:  24    -0.511967252670E+03   -0.71841E-06   -0.17319E-06 15168   0.115E-02
   1 F= -.51196725E+03 E0= -.51194708E+03  d E =-.403533E-01  mag=    36.6303
```

```
  FREE ENERGIE OF THE ION-ELECTRON SYSTEM (eV)
  ---------------------------------------------------
  free  energy   TOTEN  =      -511.96725267 eV

  energy  without entropy=     -511.92689936  energy(sigma->0) =     -511.94707601
 POSITION                                       TOTAL-FORCE (eV/Angst)
 -----------------------------------------------------------------------------------
      8.23171      2.06405      6.54065        -0.013901     -0.038091     -0.010552
      4.53342      2.06452      6.48880        -0.060451     -0.059109      0.002889
     10.06391      7.09550      7.52058         0.002761      0.021119      0.005998
      6.36562      7.09596      7.46873        -0.022384     -0.316863      0.179915
      2.66514      3.15758      7.80436        -0.018938     -0.055972     -0.020904
      6.36343      3.15712      7.85621         0.013367     -0.007230      0.003229
      8.22565      4.96346      6.74353        -0.006218      0.021957     -0.028426
      4.52737      4.96392      6.69168         0.019118      0.029058     -0.028226
      8.21177      3.68319      7.95196         0.064855      0.000219      0.026286
      4.51348      3.68365      7.90011        -0.066301     -0.048565     -0.017184
      2.67031      1.49590      6.67741         0.185390      0.600002     -0.124317
      6.37783      1.51318      6.72918        -0.083666      0.014029      0.024233
      4.23642      1.84058     12.42174        -0.004287     -0.000365      0.018897
      7.93470      1.84012     12.47359        -0.004521      0.000223      0.021001
     10.08462      5.57885      6.04933         0.005340     -0.014333      0.008826
      6.38633      5.57931      5.99748         0.005873     -0.064712     -0.021078
     10.04421      6.81761      9.56871        -0.000398     -0.002208      0.021738
      6.34592      6.81807      9.51686         0.001281     -0.011678      0.070733
      8.26933      2.32788      4.30310         0.002482      0.001433     -0.034374
      4.57105      2.32835      4.25125         0.001111     -0.003152      0.000221
      8.91600      6.19175      1.56451         0.003185     -0.000201     -0.001811
      5.21772      6.19221      1.51266        -0.000501     -0.001203     -0.003706
      2.38949      3.61526     12.82307        -0.014352      0.003139      0.015578
      6.08778      3.61480     12.87492        -0.015497      0.002838      0.014206
      2.72877      3.96412      3.95271        -0.006516     -0.046733      0.016957
      6.42706      3.96366      4.00456        -0.001636     -0.051440      0.026613
      8.19357      5.11050     10.01646        -0.000536     -0.021764     -0.010547
      4.49528      5.11096      9.96461         0.004092     -0.018212     -0.005192
      9.76291      7.28061     13.23147        -0.010716      0.007011     -0.012929
      6.06462      7.28107     13.17962        -0.009765      0.006404     -0.012202
      1.68180      1.52996      1.26056         0.019961      0.006067     -0.007247
      5.38009      1.52950      1.31241         0.020753      0.004699     -0.005851
      8.18196      1.44028     10.00377        -0.003505      0.022729     -0.030145
      4.48367      1.44074      9.95192        -0.004193      0.021041     -0.026022
     10.13500      7.60998      4.34605         0.003587      0.013122     -0.029840
      6.43671      7.61044      4.29420        -0.004876     -0.013258     -0.026772
 -----------------------------------------------------------------------------------
    total drift:                               -0.002720      0.002783      0.008225
```

## Frequencies at the wave vectors that the supercell holds, in THz

(0.500, 0.500, 0.000): 0.78 1.12 1.75 1.81 2.14 2.25 2.46 2.53 2.74 2.80 2.87 2.93 2.96 3.05 3.13 3.32 3.47 3.53 3.70 3.75 3.87 4.02 4.43 4.47 4.72 5.26 5.59 5.71 5.76 6.08 6.14 6.51 6.59 6.72 6.79 7.06 7.41 7.82 7.91 8.14 8.22 8.38 8.76 9.73 11.03 11.41 11.67 12.43 13.24 14.25 20.17 20.51 22.07 23.61

Further known sources of error: the form of the fit or interpolation.
